# Band alignment by G₀W₀ for S1: Ba4SnW3O14

Its self-consistent runs, the preliminary ones and those for corrections included. Energies and band edges depend on the cutoff and k-points, and different programs and functionals share no zero. A gap that is reported also takes in k-points off these meshes
| Program | Functional | Cutoff (eV) | Cell | Å³/atom | k-points | Energy (eV) | Band edges on its mesh (eV) | Pressure (GPa) | Largest force (eV/Å) |
| --- | --- | --- | --- | --- | --- | --- | --- | --- | --- |
| Our DFT code | r2scan+rvv10 | 500 | Ba4Sn1W3O14 | 15.258 | 12 | −69049.03741 | 8.7145 11.7086 | −0.431 | 0.1227 |
| Our DFT code | r2scan+rvv10 | 500 | Ba4Sn1W3O14 | 15.258 | 42 | −69049.03742 | 8.7171 11.7086 | −0.431 | 0.1227 |
| Our DFT code | r2scan+rvv10 | 500 | Ba4Sn1W3O14 | 15.258 | 12 | −69049.03741 | 8.7145 11.7086 |  |  |
| Our DFT code | r2scan+rvv10 | 500 | O42Ba12Sn3W9 | 25.827 | 4 | −207142.10875 |  | −0.654 | 2.8788 |
| Our DFT code | r2scan+rvv10 | 500 | Ba4Sn1W3O14 | 15.258 | 14 | −69049.03727 | 8.7016 11.7086 | −0.431 | 0.1233 |
| Our DFT code | r2scan+rvv10 | 500 | O42Ba12Sn3W9 | 25.827 | 21 | −207142.12644 | 4.1848 4.2739 | −0.649 | 2.9237 |
| Our DFT code | r2scan+rvv10 | 500 | Ba4Sn1W3O14 | 15.258 | 186 | −69049.03741 | 8.7184 11.7086 | −0.431 | 0.1227 |
| Our DFT code | r2scan+rvv10 | 500 | W6Ba8O28Sn2 | 36.376 | 4 | −138082.96578 | 1.7542 2.8055 | −1.101 | 1.5438 |
| Our DFT code | r2scan+rvv10 | 500 | W6Ba8O28Sn2 | 36.376 | 5 | −138082.95876 | 1.7604 2.8056 | −1.100 | 1.5439 |
| Our DFT code | r2scan+rvv10 | 500 | Ba4Sn1W3O14 | 15.258 | 23 | −69049.03732 | 8.7146 11.7086 | −0.431 | 0.1232 |
| Our DFT code | r2scan+rvv10 | 500 | O42Ba12Sn3W9 | 29.845 | 5 | −207137.33103 | 3.3623 3.4856 | −0.886 | 6.9507 |
| Our DFT code | r2scan+rvv10 | 500 | Ba4Sn1W3O14 | 15.258 | 23 | −69049.03739 | 8.7174 11.7086 | −0.431 | 0.1228 |
| Our DFT code | r2scan+rvv10 | 500 | O42W9Ba12Sn3 | 26.957 | 5 | −207138.43496 |  | −0.766 | 4.2664 |
| Our DFT code | r2scan+rvv10 | 500 | Ba4Sn1W3O14 | 15.258 | 19 | −69049.03737 | 8.7186 11.7086 | −0.431 | 0.1229 |
| Our DFT code | r2scan+rvv10 | 500 | O42W9Ba12Sn3 | 26.957 | 34 | −207138.47422 | 3.3892 3.4182 | −0.762 | 4.2394 |
| Our DFT code | r2scan+rvv10 | 500 | Ba4Sn1W3O14 | 15.258 | 324 | −69049.03741 | 8.7206 11.7086 | −0.431 | 0.1227 |
| Our DFT code | r2scan+rvv10 | 500 | W9Ba12O42Sn3 | 29.337 | 4 | −207132.60930 | 3.2705 4.4310 | −0.702 | 0.8160 |
| Our DFT code | r2scan+rvv10 | 500 | W9Ba12O42Sn3 | 29.337 | 5 | −207132.60431 | 3.2763 4.4315 | −0.702 | 0.8169 |
| Our DFT code | r2scan+rvv10 | 500 | Ba4Sn1W3O14 | 15.258 | 10 | −69049.03724 | 8.7171 11.7086 | −0.431 | 0.1234 |
| VASP | r2scan+rvv10 | 600 | Ba4Sn1W3O14 | 15.258 | 12 | −434.78402 |  | −0.066 | 0.0382 |

Further known sources of error: the limited number of empty bands.
